# Phonons of NaHgAu4 in DFT: Na4Tl2Zn12Ag3Hg3Au36

Calculated with VASP (r²SCAN+rVV10) and phonopy.

## The displacements

| Run | Atom | Displacement (Å) | Energy above the undisplaced cell (meV) | Restoring force over displacement (eV/Å²) | Electronic steps |
| --- | --- | --- | --- | --- | --- |
| 1 | Na 1 | 0.0000 0.0141 0.0141 | 0.40 | 1.707 | 9 |
| 2 | Au 9 | 0.0000 0.0141 0.0141 | 2.67 | 11.292 | 9 |
| 3 | Hg 41 | 0.0000 0.0141 0.0141 | 0.33 | 1.529 | 9 |
| 4 | Au 9 | 0.0000 −0.0141 −0.0141 | 1.87 | 11.289 | 9 |
| 5 | Na 1 | 0.0000 −0.0141 −0.0141 | 0.40 | 1.707 | 9 |
| 6 | Hg 41 | 0.0000 −0.0141 −0.0141 | 0.33 | 1.546 | 9 |

## The run that the report quotes

```
DAV:   3    -0.200709673059E+04   -0.12767E-01   -0.69511E-01 16608   0.324E+00    0.160E+00
DAV:   4    -0.200706355397E+04    0.33177E-01   -0.14410E-01 14880   0.212E+00    0.576E-01
DAV:   5    -0.200706543840E+04   -0.18844E-02   -0.12000E-02 17712   0.520E-01    0.229E-01
DAV:   6    -0.200706549667E+04   -0.58266E-04   -0.58752E-04 16776   0.121E-01    0.106E-01
DAV:   7    -0.200706554301E+04   -0.46346E-04   -0.89870E-05 14400   0.541E-02    0.204E-02
DAV:   8    -0.200706555110E+04   -0.80818E-05   -0.12599E-05 10032   0.211E-02    0.105E-02
DAV:   9    -0.200706555200E+04   -0.90295E-06   -0.22616E-06  6064   0.114E-02
   1 F= -.20070656E+04 E0= -.20070281E+04  d E =-.748259E-01
```

```
  FREE ENERGIE OF THE ION-ELECTRON SYSTEM (eV)
  ---------------------------------------------------
  free  energy   TOTEN  =     -2007.06555200 eV

  energy  without entropy=    -2006.99072612  energy(sigma->0) =    -2007.02813906
 POSITION                                       TOTAL-FORCE (eV/Angst)
 -----------------------------------------------------------------------------------
      0.00000      0.00000      0.00000        -0.000462      0.000462      0.000462
      0.00000      3.89684      3.89684         0.003094      0.000237      0.000237
      3.89684      0.00000      3.89684        -0.000126      0.000685      0.000119
      3.89684      3.89684      7.79369         0.001433     -0.001881      0.002582
      3.89684      3.89684      0.00000        -0.000126      0.000119      0.000685
      3.89684      7.79369      3.89684         0.001433      0.002582     -0.001881
      7.79369      3.89684      3.89684        -0.000345     -0.000001     -0.000001
      7.79369      7.79369      7.79369        -0.000068     -0.000110     -0.000110
      2.92228      4.88554      4.88554         0.121558     -0.173321     -0.173321
      2.92228      8.76824      8.76824         0.011627     -0.016225     -0.016225
      6.81912      4.87140      8.76824         0.014039     -0.013779     -0.014003
      6.81912      8.76824     12.66509         0.013150     -0.013939     -0.013210
      6.81912      8.76824      4.87140         0.014039     -0.014003     -0.013779
      6.81912     12.66509      8.76824         0.013150     -0.013210     -0.013939
     10.71597      8.76824      8.76824         0.014852     -0.013418     -0.013418
     10.71597     12.66509     12.66509         0.014074     -0.014030     -0.014030
      4.87140      4.87140      2.92228        -0.047388     -0.020890      0.042911
      4.87140      8.76824      6.81912        -0.013581     -0.012403      0.014655
      8.76824      4.87140      6.81912        -0.015119     -0.012687      0.012628
      8.76824      8.76824     10.71597        -0.014159     -0.013155      0.013286
      8.76824      8.76824      2.92228        -0.013384     -0.012192      0.014348
      8.76824     12.66509      6.81912        -0.046487     -0.021957      0.044376
     12.66509      8.76824      6.81912        -0.013946     -0.013253      0.013413
     12.66509     12.66509     10.71597        -0.013740     -0.013848      0.013499
      4.87140      2.92228      4.87140        -0.047388      0.042911     -0.020890
      4.87140      6.81912      8.76824        -0.013581      0.014655     -0.012403
      8.76824      2.92228      8.76824        -0.013384      0.014348     -0.012192
      8.76824      6.81912     12.66509        -0.046487      0.044376     -0.021957
      8.76824      6.81912      4.87140        -0.015119      0.012628     -0.012687
      8.76824     10.71597      8.76824        -0.014159      0.013286     -0.013155
     12.66509      6.81912      8.76824        -0.013946      0.013413     -0.013253
     12.66509     10.71597     12.66509        -0.013740      0.013499     -0.013848
      2.92228      2.92228      2.92228         0.022050      0.067108      0.067108
      2.92228      6.81912      6.81912         0.020646      0.072298      0.072298
      6.81912      2.92228      6.81912         0.014015      0.013209      0.013539
      6.81912      6.81912     10.71597         0.013962      0.013341      0.013707
      6.81912      6.81912      2.92228         0.014015      0.013539      0.013209
      6.81912     10.71597      6.81912         0.013962      0.013707      0.013341
     10.71597      6.81912      6.81912         0.014378      0.013655      0.013655
     10.71597     10.71597     10.71597         0.013581      0.013514      0.013514
      5.84526      5.84526      5.84526         0.002816     -0.000946     -0.000946
      5.84526      9.74211      9.74211        -0.001168      0.001170      0.001170
      9.74211      5.84526      9.74211         0.003233     -0.003746      0.002660
      9.74211      9.74211     13.63895        -0.000114      0.001193      0.000437
      9.74211      9.74211      5.84526         0.003233      0.002660     -0.003746
      9.74211     13.63895      9.74211        -0.000114      0.000437      0.001193
     13.63895      9.74211      9.74211         0.000370     -0.000161     -0.000161
     13.63895     13.63895     13.63895        -0.000583      0.000126      0.000126
 -----------------------------------------------------------------------------------
    total drift:                                0.000098      0.000107      0.000107
```

## Frequencies at the wave vectors that the supercell holds, in THz

(0.000, 0.500, 0.500): 0.35 0.35 1.24 1.24 1.36 1.84 1.89 2.15 2.15 2.57 2.66 3.50 3.50 4.37 4.37 4.37 5.23 5.24

(0.000, 0.000, 0.500): 0.44 0.44 0.92 1.18 1.18 1.22 1.92 1.92 2.41 2.41 2.54 3.84 3.84 4.24 4.39 4.39 4.51 5.88
